# Carrier masses: K4CrIr2O8, polymorph S6

The nominal charges in K4CrIr2O8 are K +1, Cr +4, Ir +4 and O -2.

Band edges (VASP, r²SCAN+U without spin–orbit coupling; interpolated by BoltzTraP2)
| State | Share that it stands for at 300 K | k-points | Valence top (eV) | Conduction bottom (eV) | Gap (eV) | Fit's miss at held-out points (meV) |
| --- | --- | --- | --- | --- | --- | --- |
| S6 | 1.00 | 100 | 3.743 | 4.285 | 0.543 | 0.3 |

Spins
U − J is 2.1 eV on Ir d, as fixed by matching HSE06's moment in this compound. In the run that relaxed it, with no Hubbard term, the cell was a metal. The moments were started opposed, as in the lowest of the calculated orders that fit this cell, with a net 0 μB, and the cell ended with 0.0. That state is kept at every temperature.

Effective masses at 300 K and a net doping of 10¹⁷ per cm³, in mₑ (BoltzTraP2; the conductivity mass is the harmonic mean of three perpendicular axes; k and [u v w], a lattice direction within 8°, refer to the cell that was run, which may be oblique and unlike the conventional one, and directions in round brackets are Cartesian in its frame; ± is the largest change with a tenth of the k-points left out)
| State | Carriers | Edge at k | Valleys there, with spin | Band's width (eV) | Conductivity mass | Lightest | Heaviest | Density-of-states mass |
| --- | --- | --- | --- | --- | --- | --- | --- | --- |
| S6 | holes | (0.375, 0.167, −0.25), in a valley that is flat to 7 meV as far as (0.5, 0.5, 0.5) | 1 | 0.47 | 8.91 ± 0.08 | 3.1 along [1 0 0] | over 30 along (0.00, 0.01, 1.00) | 9.7 |
| S6 | electrons | (0.5, 0, 0.5) | 2 | 0.15 | 14.5 ± 0.1 | 6.0 along [1 0 0] | over 30 along [0 1 2] | 9.4 |

The undoped crystal, with the gap for atoms at rest as these bands have it
| State | T (K) | Gap (eV) | N_c (per cm³) | N_v (per cm³) | Carriers of each kind (per cm³) |
| --- | --- | --- | --- | --- | --- |
| S6 | 300 | 0.54 | 7.2×10²⁰ | 7.5×10²⁰ | 2.0×10¹⁶ |
| S6 | 600 | 0.54 | 2.3×10²¹ | 1.4×10²¹ | 9.3×10¹⁸ |
| S6 | 900 | 0.54 | 4.0×10²¹ | 1.9×10²¹ | 8.2×10¹⁹ |

No mobility from the Boltzmann equation
For holes and electrons: Moments that heat has disordered would scatter the carriers and change their bands, which this calculation leaves out.

The open shells' filling is the one in which this run settled, from one start. If another filling lies lower, the gap could differ, and the masses by far more than their error bars.

Wall time and hardware
VASP, r²SCAN+U, the density and the bands at 100 k-points, with their fit; 30 atoms; 7370 s on 16 CPUs (AMD EPYC)
BoltzTraP2, four fits of the bands with their transport sums; 30 atoms; 17 s on 4 CPUs (AMD EPYC)
BoltzTraP2, one fit with the sums for the Hall factor; 30 atoms; 11 s on 16 CPUs (AMD EPYC)
